# More states and competing phases in DFT: Sc2Ti3Si3H30

DFT here is VASP in r²SCAN+rVV10.

S89, as DFT relaxed it:
P1; a 3.142, b 5.695, c 25.303, α 89.5, β 86.5, γ 90.0
Sc 0.825 0.339 0.571
Sc 0.223 0.314 0.780
Ti 0.773 0.593 0.678
Ti 0.311 0.860 0.601
Ti 0.719 0.791 0.789
Si 0.182 0.963 0.864
Si 0.258 0.912 0.708
Si 0.282 0.256 0.659
H 0.898 0.884 0.437
H 0.449 0.891 0.350
H 0.843 0.866 0.243
H 0.115 0.505 0.071
H 0.592 0.506 0.956
H 0.258 0.425 0.055
H 0.982 0.310 0.307
H 0.389 0.314 0.188
H 0.336 0.584 0.549
H 0.802 0.888 0.465
H 0.807 0.668 0.608
H 0.182 0.233 0.864
H 0.701 0.484 0.824
H 0.707 0.433 0.935
H 0.214 0.644 0.799
H 0.376 0.325 0.435
H 0.831 0.373 0.325
H 0.522 0.371 0.208
H 0.937 0.943 0.132
H 0.538 0.992 0.003
H 0.078 0.994 0.110
H 0.310 0.800 0.339
H 0.005 0.781 0.233
H 0.339 0.143 0.543
H 0.379 0.455 0.435
H 0.821 0.998 0.580
H 0.721 0.114 0.783
H 0.738 0.504 0.748
H 0.652 0.946 0.026
H 0.152 0.910 0.921
Sc has 6 or 8 H at 1.94–2.17 Å; Ti has 2 to 6 H at 1.80–2.16 Å; Si has 2 to 8 H at 1.49–3.32 Å; H–H contacts of 0.74–0.75 Å; Ti–Si contacts of 2.52–2.53 Å; Ti–Ti contacts of 2.92–3.02 Å. The count for Si includes H too distant to be bonded.

The relaxation of S89 on the coarser k-mesh, printed by the script:
step   energy/eV  volume/Å³  force/(eV/Å)  pressure/GPa  cycles
   1  -206.88265    457.743        0.1632         0.106      13
   2  -206.88233    450.075        0.1695         0.349      12
   3   -206.8978    452.118        0.0795        -0.074      12
   4  -206.90018    450.827        0.0419        -0.128      11
   5  -206.90231    451.896        0.0204         -0.12      12

VASP's OSZICAR for S89, on the final 11×6×2 k-mesh:
       N       E                     dE             d eps       ncg     rms          rms(c)
DAV:   1    -0.207153263401E+03   -0.20715E+03   -0.30211E+00 19568   0.117E+01    0.343E+00
DAV:   2    -0.208342235255E+03   -0.11890E+01   -0.10392E+01 22616   0.155E+01    0.736E+00
DAV:   3    -0.206851487266E+03    0.14907E+01   -0.45653E+00 22256   0.102E+01    0.207E+00
DAV:   4    -0.206921119416E+03   -0.69632E-01   -0.30080E-01 23048   0.394E+00    0.183E+00
DAV:   5    -0.206908406176E+03    0.12713E-01   -0.98269E-02 22960   0.216E+00    0.906E-01
DAV:   6    -0.206906269447E+03    0.21367E-02   -0.40760E-02 22744   0.126E+00    0.465E-01
DAV:   7    -0.206902725139E+03    0.35443E-02   -0.16350E-02 22432   0.982E-01    0.225E-01
DAV:   8    -0.206902221396E+03    0.50374E-03   -0.26982E-03 22240   0.349E-01    0.631E-02
DAV:   9    -0.206902152083E+03    0.69313E-04   -0.41864E-04 22824   0.135E-01    0.399E-02
DAV:  10    -0.206902100599E+03    0.51485E-04   -0.97344E-05 19296   0.802E-02    0.289E-02
DAV:  11    -0.206902047035E+03    0.53563E-04   -0.10198E-04 18184   0.759E-02    0.201E-02
DAV:  12    -0.206902045530E+03    0.15050E-05   -0.74480E-05 16296   0.506E-02
   1 F= -.20690205E+03 E0= -.20689031E+03  d E =-.234748E-01

S59, as DFT relaxed it:
P1; a 3.261, b 5.041, c 25.895, α 95.2, β 93.2, γ 90.0
Sc 0.664 0.334 0.157
Sc 0.785 0.982 0.427
Ti 0.180 0.839 0.192
Ti 0.236 0.899 0.317
Ti 0.276 0.486 0.406
Si 0.706 0.125 0.251
Si 0.707 0.613 0.253
Si 0.743 0.369 0.332
H 0.286 0.552 0.571
H 0.476 0.144 0.629
H 0.403 0.205 0.752
H 0.516 0.260 0.869
H 0.098 0.788 0.053
H 0.496 0.704 0.940
H 0.338 0.036 0.616
H 0.049 0.736 0.801
H 0.790 0.570 0.435
H 0.897 0.125 0.518
H 0.750 0.940 0.349
H 0.742 0.289 0.071
H 0.303 0.785 0.460
H 0.060 0.785 0.025
H 0.662 0.805 0.153
H 0.744 0.014 0.519
H 0.830 0.663 0.666
H 0.955 0.639 0.817
H 0.596 0.786 0.922
H 0.021 0.318 0.971
H 0.627 0.161 0.852
H 0.951 0.568 0.681
H 0.349 0.100 0.730
H 0.508 0.299 0.071
H 0.293 0.573 0.542
H 0.294 0.215 0.450
H 0.158 0.101 0.145
H 0.266 0.830 0.386
H 0.161 0.202 0.968
H 0.158 0.539 0.144
Sc has 6 or 10 H at 1.98–2.39 Å; Ti has 3 to 5 H at 1.83–1.96 Å; Si has 1 or 4 H at 2.24–3.25 Å; H–H contacts of 0.74–0.77 Å; Ti–Si contacts of 2.53–2.57 Å. The count for Si includes H too distant to be bonded.

The relaxation of S59 on the coarser k-mesh, printed by the script:
step   energy/eV  volume/Å³  force/(eV/Å)  pressure/GPa  cycles
   1  -206.88058    428.701         0.287        -0.027      18
   2   -206.8741    420.176        0.3041         0.337      12
   3  -206.90622     427.03        0.5076        -0.102      13
   4  -206.90643    424.792        0.3227        -0.052      12
   5  -206.91407    426.309         0.343        -0.193      13
   6  -206.91507    427.193         0.071        -0.132      13
   7  -206.91936    425.958        0.2741        -0.154      12
   8  -206.91802      426.7        0.0663        -0.187      13
   9  -206.92163    426.148        0.1549        -0.173      13
  10  -206.92361    425.932        0.1124        -0.184      12
  11  -206.92636     425.05        0.1359        -0.205      12
  12  -206.92591     422.93        0.3019        -0.098      11
  13  -206.92508    421.039        0.4034        -0.113      11
  14  -206.92836    423.584        0.1365        -0.112      12
  15  -206.92903    423.339        0.0302        -0.142      13

VASP's OSZICAR for S59, on the final 10×7×2 k-mesh:
       N       E                     dE             d eps       ncg     rms          rms(c)
DAV:   1    -0.212025143830E+03   -0.21203E+03   -0.22461E+01 23944   0.263E+01    0.123E+01
DAV:   2    -0.242382909067E+03   -0.30358E+02   -0.11391E+02 24608   0.633E+01    0.365E+01
DAV:   3    -0.208111014222E+03    0.34272E+02   -0.12034E+02 23032   0.652E+01    0.989E+00
DAV:   4    -0.207495409224E+03    0.61560E+00   -0.11294E+01 23784   0.130E+01    0.536E+00
DAV:   5    -0.207373432277E+03    0.12198E+00   -0.12179E+00 23728   0.576E+00    0.440E+00
DAV:   6    -0.207086604969E+03    0.28683E+00   -0.45546E-01 24456   0.468E+00    0.285E+00
DAV:   7    -0.206942761280E+03    0.14384E+00   -0.35883E-01 24840   0.383E+00    0.143E+00
DAV:   8    -0.206938237545E+03    0.45237E-02   -0.78618E-02 24496   0.162E+00    0.835E-01
DAV:   9    -0.206939023977E+03   -0.78643E-03   -0.19869E-02 24424   0.103E+00    0.399E-01
DAV:  10    -0.206936351124E+03    0.26729E-02   -0.11891E-02 23680   0.964E-01    0.147E-01
DAV:  11    -0.206935894126E+03    0.45700E-03   -0.26330E-03 23880   0.332E-01    0.677E-02
DAV:  12    -0.206935655083E+03    0.23904E-03   -0.59554E-04 24264   0.173E-01    0.462E-02
DAV:  13    -0.206935544187E+03    0.11090E-03   -0.24825E-04 20752   0.920E-02    0.191E-02
DAV:  14    -0.206935483988E+03    0.60199E-04   -0.10148E-04 19224   0.725E-02    0.208E-02
DAV:  15    -0.206935467848E+03    0.16140E-04   -0.12330E-04 18224   0.608E-02    0.991E-03
DAV:  16    -0.206935466946E+03    0.90242E-06   -0.39039E-05 15888   0.385E-02
   1 F= -.20693547E+03 E0= -.20691801E+03  d E =-.349227E-01

S975, as DFT relaxed it:
P1; a 3.229, b 5.798, c 24.860, α 87.1, β 89.6, γ 90.0
Sc 0.015 0.817 0.443
Sc 0.028 0.749 0.234
Ti 0.518 0.332 0.407
Ti 0.522 0.789 0.337
Ti 0.526 0.271 0.263
Si 0.021 0.099 0.344
Si 0.031 0.186 0.183
Si 0.022 0.482 0.325
H 0.547 0.219 0.542
H 0.099 0.327 0.668
H 0.450 0.128 0.784
H 0.461 0.725 0.880
H 0.957 0.639 0.001
H 0.601 0.813 0.891
H 0.618 0.895 0.690
H 0.960 0.688 0.791
H 0.513 0.837 0.488
H 0.479 0.335 0.550
H 0.015 0.162 0.440
H 0.032 0.935 0.162
H 0.512 0.727 0.089
H 0.110 0.677 0.980
H 0.555 0.604 0.097
H 0.157 0.757 0.571
H 0.458 0.849 0.672
H 0.112 0.634 0.773
H 0.099 0.225 0.896
H 0.602 0.120 0.023
H 0.973 0.288 0.915
H 0.946 0.397 0.682
H 0.604 0.209 0.795
H 0.015 0.463 0.445
H 0.979 0.717 0.588
H 0.517 0.667 0.408
H 0.529 0.538 0.215
H 0.526 0.918 0.264
H 0.463 0.178 0.042
H 0.034 0.308 0.129
Sc has 5 or 6 H at 1.97–2.10 Å; Ti has 2 or 5 H at 1.87–2.04 Å; Si has 2 to 8 H at 1.49–3.32 Å; H–H contacts of 0.74–0.75 Å; Ti–Si contacts of 2.43 Å. The count for Si includes H too distant to be bonded.

The relaxation of S975 on the coarser k-mesh, printed by the script:
step   energy/eV  volume/Å³  force/(eV/Å)  pressure/GPa  cycles
   1  -205.95345    475.025        0.1402        -0.031      18
   2  -205.95364     467.12        0.1407         0.156      12
   3   -205.9641    469.444        0.0757         0.003      12
   4  -205.96887    464.373        0.0681        -0.034      12
   5  -205.96492    460.617        0.1046        -0.159      12
   6  -205.97247    461.626        0.0404        -0.103      12
   7  -205.97309    464.146        0.0572        -0.183      12
   8  -205.97368    463.786        0.0327        -0.165      12
   9  -205.97415    461.631        0.0791        -0.106      12
  10  -205.97442    462.618        0.0245        -0.105      12
  11  -205.98872    462.618        0.1079        -0.092      28
  12  -205.98484    455.223        0.0758         0.112      12
  13  -205.99178     464.83        0.0269         -0.16      12

VASP's OSZICAR for S975, on the final 10×6×2 k-mesh:
       N       E                     dE             d eps       ncg     rms          rms(c)
DAV:   1    -0.211591794919E+03   -0.21159E+03   -0.22587E+01 21392   0.229E+01    0.216E+01
DAV:   2    -0.252707487452E+03   -0.41116E+02   -0.28625E+02 21168   0.132E+02    0.379E+01
DAV:   3    -0.218913511616E+03    0.33794E+02   -0.21059E+02 21920   0.721E+01    0.201E+01
DAV:   4    -0.210719885968E+03    0.81936E+01   -0.39504E+01 21872   0.272E+01    0.120E+01
DAV:   5    -0.208878550888E+03    0.18413E+01   -0.29570E+00 21136   0.978E+00    0.979E+00
DAV:   6    -0.206720043341E+03    0.21585E+01   -0.19075E+00 22240   0.842E+00    0.599E+00
DAV:   7    -0.206003180564E+03    0.71686E+00   -0.13647E+00 22336   0.765E+00    0.206E+00
DAV:   8    -0.206024819750E+03   -0.21639E-01   -0.21566E-01 21040   0.253E+00    0.159E+00
DAV:   9    -0.206029996827E+03   -0.51771E-02   -0.85295E-02 20768   0.194E+00    0.149E+00
DAV:  10    -0.206007828705E+03    0.22168E-01   -0.48816E-02 21848   0.160E+00    0.757E-01
DAV:  11    -0.206016171992E+03   -0.83433E-02   -0.34833E-02 21928   0.103E+00    0.103E+00
DAV:  12    -0.206004161995E+03    0.12010E-01   -0.13090E-02 20768   0.822E-01    0.582E-01
DAV:  13    -0.206003043171E+03    0.11188E-02   -0.26128E-03 21160   0.320E-01    0.447E-01
DAV:  14    -0.206000134709E+03    0.29085E-02   -0.73720E-03 22304   0.511E-01    0.888E-02
DAV:  15    -0.206000346531E+03   -0.21182E-03   -0.99097E-04 20384   0.156E-01    0.816E-02
DAV:  16    -0.206000247047E+03    0.99484E-04   -0.43937E-04 20568   0.135E-01    0.136E-02
DAV:  17    -0.206000254050E+03   -0.70033E-05   -0.31575E-05 15848   0.499E-02
   1 F= -.20600025E+03 E0= -.20599178E+03  d E =-.169465E-01

S24, as DFT relaxed it:
P1; a 3.224, b 5.163, c 26.546, α 85.3, β 89.3, γ 89.9
Sc 0.727 0.565 0.836
Sc 0.261 0.873 0.574
Ti 0.231 0.077 0.805
Ti 0.244 0.120 0.686
Ti 0.756 0.388 0.603
Si 0.736 0.374 0.744
Si 0.738 0.836 0.743
Si 0.248 0.627 0.668
H 0.789 0.455 0.441
H 0.235 0.381 0.345
H 0.371 0.469 0.232
H 0.722 0.508 0.116
H 0.232 0.030 0.938
H 0.759 0.954 0.048
H 0.335 0.290 0.365
H 0.103 0.983 0.182
H 0.260 0.477 0.566
H 0.212 0.992 0.488
H 0.748 0.119 0.654
H 0.226 0.775 0.849
H 0.600 0.535 0.920
H 0.249 0.025 0.966
H 0.726 0.051 0.843
H 0.332 0.866 0.487
H 0.915 0.928 0.302
H 0.207 0.901 0.164
H 0.655 0.034 0.067
H 0.122 0.448 0.021
H 0.610 0.420 0.135
H 0.784 0.837 0.289
H 0.487 0.361 0.246
H 0.761 0.689 0.555
H 0.777 0.439 0.469
H 0.764 0.121 0.557
H 0.226 0.340 0.850
H 0.254 0.184 0.616
H 0.254 0.566 0.017
H 0.837 0.536 0.920
Sc has 6 or 7 H at 1.95–2.34 Å; Ti has 3 to 7 H at 1.82–1.95 Å; Si has 2 to 7 H at 2.67–3.25 Å; H–H contacts of 0.74–0.76 Å; Ti–Si contacts of 2.57 Å; Ti–Ti contacts of 2.98–2.99 Å. The count for Si includes H too distant to be bonded.

The relaxation of S24 on the coarser k-mesh, printed by the script:
step   energy/eV  volume/Å³  force/(eV/Å)  pressure/GPa  cycles
   1  -206.96388    443.673        0.2029             0      18
   2  -206.95725    435.279        0.2193         0.348      12
   3  -206.98439    445.017        0.1022        -0.155      13
   4  -206.98693    443.993        0.4858         -0.26      13
   5  -206.98842    442.938        0.3269        -0.142      12
   6  -206.99357    443.469        0.0419        -0.139      13
   7  -206.99542    443.992        0.1617         -0.13      12
   8  -206.99508     447.14        0.1724        -0.257      12
   9  -206.99665    445.291        0.0667        -0.198      14
  10  -206.99821    442.877        0.1929         -0.13      12
  11  -206.99943    441.881        0.0375        -0.063      12
  12  -207.01144    441.881        0.0826         -0.08      15
  13   -207.0033    433.095        0.0878           0.3      13
  14  -207.00746    441.843        0.6513        -0.152      14
  15  -207.01225    441.988        0.1419        -0.066      12
  16  -207.01388    443.013        0.0612        -0.167      13
  17  -207.01369    440.941        0.0819        -0.103      12
  18  -207.01556    440.689        0.0723        -0.106      12
  19  -206.99976    440.689        0.0803        -0.116      16
  20  -206.99417    431.927         0.078         0.274      13
  21  -207.00182    439.868          0.25        -0.137      13
  22  -207.00103    438.705        0.2105        -0.081      13
  23  -207.00265     439.38        0.0698        -0.061      12
  24  -207.00206    442.429        0.0815        -0.202      13
  25  -207.00309    441.044         0.046        -0.159      14
  26  -207.00382    437.901        0.0398        -0.088      12
  27  -207.01457    437.901        0.1037        -0.083      16
  28  -207.00577    429.193        0.1027         0.309      12
  29  -207.01749    440.419        0.0278        -0.156      13

VASP's OSZICAR for S24, on the final 10×7×2 k-mesh:
       N       E                     dE             d eps       ncg     rms          rms(c)
DAV:   1    -0.208448229766E+03   -0.20845E+03   -0.12465E+01 25290   0.129E+01    0.815E+00
DAV:   2    -0.226162735115E+03   -0.17715E+02   -0.21072E+02 26610   0.416E+01    0.269E+01
DAV:   3    -0.207879372780E+03    0.18283E+02   -0.11832E+02 26985   0.359E+01    0.819E+00
DAV:   4    -0.207296998685E+03    0.58237E+00   -0.33508E+00 27030   0.793E+00    0.426E+00
DAV:   5    -0.207180338929E+03    0.11666E+00   -0.46234E-01 27000   0.312E+00    0.324E+00
DAV:   6    -0.207049464787E+03    0.13087E+00   -0.35038E-01 28335   0.272E+00    0.180E+00
DAV:   7    -0.207054950669E+03   -0.54859E-02   -0.24392E-01 25950   0.157E+00    0.126E+00
DAV:   8    -0.207028763720E+03    0.26187E-01   -0.10334E-01 27045   0.114E+00    0.344E-01
DAV:   9    -0.207027944158E+03    0.81956E-03   -0.27099E-02 26940   0.546E-01    0.119E-01
DAV:  10    -0.207027956596E+03   -0.12437E-04   -0.24953E-03 26115   0.202E-01    0.753E-02
DAV:  11    -0.207027875528E+03    0.81068E-04   -0.12363E-03 23940   0.205E-01    0.831E-02
DAV:  12    -0.207027722088E+03    0.15344E-03   -0.94828E-04 25200   0.138E-01    0.246E-02
DAV:  13    -0.207027703254E+03    0.18834E-04   -0.19904E-04 19950   0.613E-02    0.247E-02
DAV:  14    -0.207027679619E+03    0.23635E-04   -0.70697E-05 20220   0.382E-02    0.836E-03
DAV:  15    -0.207027678118E+03    0.15011E-05   -0.38472E-05 19845   0.299E-02
   1 F= -.20702768E+03 E0= -.20701749E+03  d E =-.203776E-01

S26, as DFT relaxed it:
P1; a 4.451, b 5.516, c 18.032, α 95.0, β 93.2, γ 113.7
Sc 0.148 0.729 0.598
Sc 0.963 0.436 0.428
Ti 0.413 0.286 0.538
Ti 0.880 0.171 0.645
Ti 0.686 0.859 0.482
Si 0.852 0.678 0.895
Si 0.373 0.125 0.722
Si 0.509 0.564 0.350
H 0.894 0.327 0.202
H 0.354 0.046 0.798
H 0.259 0.430 0.620
H 0.371 0.772 0.397
H 0.210 0.334 0.730
H 0.794 0.585 0.513
H 0.748 0.430 0.619
H 0.263 0.988 0.224
H 0.082 0.926 0.227
H 0.543 0.688 0.093
H 0.706 0.755 0.830
H 0.887 0.208 0.025
H 0.512 0.894 0.687
H 0.022 0.012 0.564
H 0.747 0.335 0.728
H 0.712 0.174 0.012
H 0.964 0.469 0.869
H 0.658 0.355 0.332
H 0.990 0.894 0.687
H 0.806 0.361 0.170
H 0.320 0.585 0.513
H 0.542 0.012 0.564
H 0.557 0.692 0.280
H 0.137 0.914 0.933
H 0.877 0.772 0.397
H 0.426 0.640 0.122
H 0.570 0.142 0.456
H 0.074 0.142 0.456
H 0.144 0.355 0.332
H 0.599 0.573 0.948
Sc has 8 H at 1.97–2.15 Å; Ti has 8 H at 1.83–1.98 Å; Si has 4 or 5 H at 1.48–1.71 Å; H–H contacts of 0.74 Å.

The relaxation of S26 on the coarser k-mesh, printed by the script:
step   energy/eV  volume/Å³  force/(eV/Å)  pressure/GPa  cycles
   1  -207.52904    401.994        0.2349         0.333      15
   2  -207.52026     394.48        0.2447         0.665      11
   3  -207.55461    402.879        0.0638        -0.064      12
   4  -207.55664    401.901        0.0152        -0.089      11
   5  -207.52195    401.901        0.1755        -0.061      16
   6  -207.51618    394.401        0.1756         0.263      11
   7  -207.52707    401.799          0.02        -0.094      12

VASP's OSZICAR for S26, on the final 6×5×2 k-mesh:
       N       E                     dE             d eps       ncg     rms          rms(c)
DAV:   1    -0.211723709963E+03   -0.21172E+03   -0.21234E+01 10520   0.292E+01    0.129E+01
DAV:   2    -0.219522017470E+03   -0.77983E+01   -0.83150E+01 10912   0.545E+01    0.249E+01
DAV:   3    -0.208448328650E+03    0.11074E+02   -0.48518E+01  9411   0.506E+01    0.804E+00
DAV:   4    -0.207798083984E+03    0.65024E+00   -0.26707E+00 10472   0.930E+00    0.442E+00
DAV:   5    -0.207658747605E+03    0.13934E+00   -0.54266E-01 10560   0.496E+00    0.329E+00
DAV:   6    -0.207567488614E+03    0.91259E-01   -0.55001E-01 11144   0.399E+00    0.205E+00
DAV:   7    -0.207531753900E+03    0.35735E-01   -0.27281E-01 10704   0.364E+00    0.904E-01
DAV:   8    -0.207528890901E+03    0.28630E-02   -0.74630E-02 10360   0.188E+00    0.291E-01
DAV:   9    -0.207528277328E+03    0.61357E-03   -0.99627E-03 10176   0.647E-01    0.108E-01
DAV:  10    -0.207527954161E+03    0.32317E-03   -0.15844E-03 10312   0.299E-01    0.614E-02
DAV:  11    -0.207527771347E+03    0.18281E-03   -0.75640E-04 10864   0.225E-01    0.394E-02
DAV:  12    -0.207527710006E+03    0.61341E-04   -0.24767E-04 10504   0.132E-01    0.138E-02
DAV:  13    -0.207527714557E+03   -0.45510E-05   -0.15140E-04  8368   0.631E-02    0.108E-02
DAV:  14    -0.207527723013E+03   -0.84554E-05   -0.36133E-05  7176   0.391E-02
   1 F= -.20752772E+03 E0= -.20752706E+03  d E =-.133131E-02

S11, as DFT relaxed it:
P1; a 4.613, b 5.380, c 16.740, α 93.5, β 91.7, γ 115.3
Sc 0.843 0.493 0.429
Sc 0.711 0.179 0.667
Ti 0.277 0.336 0.548
Ti 0.999 0.767 0.608
Ti 0.555 0.906 0.488
Si 0.482 0.704 0.915
Si 0.159 0.058 0.747
Si 0.394 0.613 0.349
H 0.730 0.364 0.188
H 0.096 0.917 0.823
H 0.106 0.476 0.634
H 0.263 0.831 0.397
H 0.015 0.269 0.767
H 0.672 0.632 0.522
H 0.606 0.476 0.634
H 0.138 0.962 0.230
H 0.995 0.994 0.231
H 0.428 0.805 0.101
H 0.734 0.635 0.950
H 0.113 0.107 0.081
H 0.291 0.840 0.699
H 0.882 0.040 0.574
H 0.518 0.269 0.767
H 0.165 0.155 0.041
H 0.508 0.713 0.827
H 0.538 0.401 0.330
H 0.800 0.840 0.699
H 0.805 0.377 0.148
H 0.173 0.632 0.522
H 0.382 0.040 0.574
H 0.457 0.754 0.273
H 0.521 0.977 0.950
H 0.754 0.831 0.397
H 0.462 0.689 0.114
H 0.448 0.197 0.462
H 0.948 0.196 0.462
H 0.036 0.400 0.330
H 0.161 0.487 0.931
Sc has 8 H at 1.96–2.13 Å; Ti has 8 H at 1.88–1.93 Å; Si has 4 or 5 H at 1.48–1.71 Å; H–H contacts of 0.74–0.75 Å; Ti–Ti contacts of 3.02 Å.

The relaxation of S11 on the coarser k-mesh, printed by the script:
step   energy/eV  volume/Å³  force/(eV/Å)  pressure/GPa  cycles
   1   -207.5584    383.451        0.1312         0.374      15
   2   -207.5528    375.998         0.144         0.724      12
   3  -207.58203    381.542        0.0258        -0.052      12
   4  -207.58409    379.312        0.0161        -0.087      11
   5  -207.58583    377.487        0.0274        -0.135      11
   6  -207.58673     375.72        0.0327        -0.174      11
   7  -207.58734    374.142        0.0288        -0.166      11

VASP's OSZICAR for S11, on the final 8×7×2 k-mesh:
       N       E                     dE             d eps       ncg     rms          rms(c)
DAV:   1    -0.209579834107E+03   -0.20958E+03   -0.11457E+01 19016   0.224E+01    0.876E+00
DAV:   2    -0.213219679034E+03   -0.36398E+01   -0.33550E+01 19728   0.371E+01    0.163E+01
DAV:   3    -0.207657682251E+03    0.55620E+01   -0.14457E+01 17160   0.281E+01    0.470E+00
DAV:   4    -0.207667086306E+03   -0.94041E-02   -0.10319E+00 19024   0.569E+00    0.285E+00
DAV:   5    -0.207654599061E+03    0.12487E-01   -0.14269E-01 19352   0.261E+00    0.253E+00
DAV:   6    -0.207617161766E+03    0.37437E-01   -0.12959E-01 20176   0.245E+00    0.145E+00
DAV:   7    -0.207603910428E+03    0.13251E-01   -0.70551E-02 20144   0.215E+00    0.392E-01
DAV:   8    -0.207604186094E+03   -0.27567E-03   -0.21764E-02 19016   0.973E-01    0.283E-01
DAV:   9    -0.207603026541E+03    0.11596E-02   -0.40832E-03 19032   0.550E-01    0.939E-02
DAV:  10    -0.207602704136E+03    0.32241E-03   -0.97058E-04 19672   0.224E-01    0.462E-02
DAV:  11    -0.207602493039E+03    0.21110E-03   -0.21560E-04 19168   0.134E-01    0.224E-02
DAV:  12    -0.207602438272E+03    0.54767E-04   -0.16478E-04 15296   0.739E-02    0.121E-02
DAV:  13    -0.207602442725E+03   -0.44538E-05   -0.10972E-04 14976   0.541E-02
   1 F= -.20760244E+03 E0= -.20759201E+03  d E =-.208676E-01

S21, as DFT relaxed it:
P1; a 4.452, b 5.517, c 17.267, α 92.0, β 95.6, γ 113.7
Sc 0.966 0.208 0.658
Sc 0.763 0.939 0.480
Ti 0.504 0.374 0.542
Ti 0.237 0.793 0.601
Ti 0.026 0.504 0.431
Si 0.642 0.640 0.926
Si 0.427 0.069 0.738
Si 0.525 0.561 0.351
H 0.794 0.333 0.185
H 0.382 0.930 0.811
H 0.356 0.507 0.628
H 0.391 0.787 0.387
H 0.280 0.276 0.757
H 0.893 0.652 0.516
H 0.851 0.507 0.628
H 0.264 0.963 0.243
H 0.134 0.008 0.228
H 0.484 0.793 0.108
H 0.831 0.560 0.987
H 0.149 0.122 0.065
H 0.561 0.867 0.689
H 0.126 0.072 0.569
H 0.795 0.274 0.758
H 0.317 0.175 0.053
H 0.820 0.698 0.856
H 0.687 0.353 0.343
H 0.053 0.868 0.689
H 0.957 0.423 0.174
H 0.373 0.652 0.515
H 0.600 0.072 0.569
H 0.541 0.653 0.271
H 0.603 0.881 0.955
H 0.912 0.787 0.387
H 0.574 0.717 0.126
H 0.651 0.242 0.458
H 0.161 0.242 0.457
H 0.150 0.353 0.343
H 0.311 0.421 0.904
Sc has 8 H at 1.96–2.15 Å; Ti has 8 H at 1.83–1.98 Å; Si has 4 or 5 H at 1.48–1.71 Å; H–H contacts of 0.74–0.75 Å.

The relaxation of S21 on the coarser k-mesh, printed by the script:
step   energy/eV  volume/Å³  force/(eV/Å)  pressure/GPa  cycles
   1  -207.56763    387.394        0.2239         0.328      14
   2   -207.5613    380.268        0.2294          0.66      11
   3  -207.59464    385.825        0.0739        -0.023      12
   4  -207.59704    384.441        0.0237        -0.084      11
   5  -207.56094    384.441        0.1778         -0.05      15
   6  -207.55359    377.125        0.1928          0.29      11
   7  -207.56684    385.094        0.0233        -0.097      12

VASP's OSZICAR for S21, on the final 6×5×2 k-mesh:
       N       E                     dE             d eps       ncg     rms          rms(c)
DAV:   1    -0.211617455154E+03   -0.21162E+03   -0.20426E+01 10488   0.292E+01    0.127E+01
DAV:   2    -0.219130427170E+03   -0.75130E+01   -0.79768E+01 10984   0.537E+01    0.245E+01
DAV:   3    -0.208462977953E+03    0.10667E+02   -0.47143E+01  9462   0.509E+01    0.794E+00
DAV:   4    -0.207841683745E+03    0.62129E+00   -0.25628E+00 10432   0.898E+00    0.445E+00
DAV:   5    -0.207714689667E+03    0.12699E+00   -0.50439E-01 10560   0.478E+00    0.345E+00
DAV:   6    -0.207611528980E+03    0.10316E+00   -0.48344E-01 11104   0.371E+00    0.214E+00
DAV:   7    -0.207571652083E+03    0.39877E-01   -0.27542E-01 10784   0.386E+00    0.886E-01
DAV:   8    -0.207568848810E+03    0.28033E-02   -0.78843E-02 10376   0.192E+00    0.289E-01
DAV:   9    -0.207568092225E+03    0.75659E-03   -0.10055E-02 10320   0.621E-01    0.961E-02
DAV:  10    -0.207567772641E+03    0.31958E-03   -0.15262E-03 10344   0.309E-01    0.624E-02
DAV:  11    -0.207567567101E+03    0.20554E-03   -0.83370E-04 10544   0.233E-01    0.376E-02
DAV:  12    -0.207567504804E+03    0.62298E-04   -0.27948E-04 10392   0.120E-01    0.166E-02
DAV:  13    -0.207567487692E+03    0.17112E-04   -0.79667E-05  7824   0.631E-02    0.102E-02
DAV:  14    -0.207567490987E+03   -0.32956E-05   -0.61402E-05  7928   0.418E-02
   1 F= -.20756749E+03 E0= -.20756684E+03  d E =-.129821E-02

Si, as DFT relaxed it:
Fd-3m (origin choice 1); a 5.431, b 5.431, c 5.431, α 90.0, β 90.0, γ 90.0
Si 8a 0.250 0.250 0.250
Si has 4 neighbours at 2.35 Å.

The relaxation of Si on the coarser k-mesh, printed by the script:
step  energy/eV  volume/Å³  force/(eV/Å)  pressure/GPa  cycles
   1  -17.39534      40.33             0        -0.631       6
   2  -17.39587     40.047             0         0.058       9

VASP's OSZICAR for Si, on the final 11×11×11 k-mesh:
       N       E                     dE             d eps       ncg     rms          rms(c)
DAV:   1    -0.174033457542E+02   -0.17403E+02   -0.31831E-01  3840   0.149E+00    0.244E+00
DAV:   2    -0.174041282621E+02   -0.78251E-03   -0.33758E-03  5040   0.170E-01    0.167E+00
DAV:   3    -0.174040156388E+02    0.11262E-03   -0.13376E-04  3920   0.362E-02    0.394E-01
DAV:   4    -0.174040643577E+02   -0.48719E-04   -0.42120E-06  4768   0.664E-03    0.223E-02
DAV:   5    -0.174040669336E+02   -0.25759E-05   -0.59584E-07  4496   0.213E-03    0.268E-03
DAV:   6    -0.174040669186E+02    0.15028E-07   -0.26370E-08  3360   0.498E-04
   1 F= -.17404067E+02 E0= -.17404067E+02  d E =-.169512E-09

Ti2SiH, as DFT relaxed it:
I4/mcm; a 6.142, b 6.142, c 5.052, α 90.0, β 90.0, γ 90.0
Ti 8h 0.661 0.839 0.000
Si 4a 0.000 0.000 0.750
H 4b 0.500 0.000 0.250
Ti has 2 H at 1.89 Å; Si has 4 H at 3.07 Å; Ti–Ti contacts of 2.81–2.96 Å. The count for Si includes H too distant to be bonded.

The relaxation of Ti2SiH on the coarser k-mesh, printed by the script:
step  energy/eV  volume/Å³  force/(eV/Å)  pressure/GPa  cycles
   1  -90.07641     96.111        0.2398        -1.241      10
   2  -90.09263     95.284        0.0412         0.019       9
   3  -90.09298     95.302        0.0014         0.012      11

VASP's OSZICAR for Ti2SiH, on the final 9×8×8 k-mesh:
       N       E                     dE             d eps       ncg     rms          rms(c)
DAV:   1    -0.901084243567E+02   -0.90108E+02   -0.18535E+00 22824   0.180E+01    0.246E+00
DAV:   2    -0.900972662149E+02    0.11158E-01   -0.13110E-01 22968   0.677E+00    0.165E+00
DAV:   3    -0.900973971989E+02   -0.13098E-03   -0.36873E-02 24000   0.217E+00    0.489E-01
DAV:   4    -0.900976460326E+02   -0.24883E-03   -0.41084E-03 24088   0.907E-01    0.128E-01
DAV:   5    -0.900976994837E+02   -0.53451E-04   -0.49932E-04 25704   0.223E-01    0.190E-02
DAV:   6    -0.900977106150E+02   -0.11131E-04   -0.84514E-05 19272   0.744E-02    0.790E-03
DAV:   7    -0.900977119083E+02   -0.12933E-05   -0.15966E-05 15568   0.384E-02
   1 F= -.90097712E+02 E0= -.90088253E+02  d E =-.189176E-01

Ti4H7, as DFT relaxed it:
P-43m; a 4.371, b 4.371, c 4.371, α 90.0, β 90.0, γ 90.0
Ti 4e 0.254 0.746 0.746
H 3d 0.500 0.000 0.000
H 3c 0.000 0.500 0.500
H 1a 0.000 0.000 0.000
Ti has 7 H at 1.88–1.92 Å.

The relaxation of Ti4H7 on the coarser k-mesh, printed by the script:
step  energy/eV  volume/Å³  force/(eV/Å)  pressure/GPa  cycles
   1  -89.46034     84.443         0.078        -1.593       7
   2  -89.46742     83.363        0.0053          0.27       9
   3  -89.46665     83.518        0.0031         0.004      12

VASP's OSZICAR for Ti4H7, on the final 8×8×8 k-mesh:
       N       E                     dE             d eps       ncg     rms          rms(c)
DAV:   1    -0.894778786942E+02   -0.89478E+02   -0.10340E+00  5328   0.708E+00    0.531E-01
DAV:   2    -0.894801306244E+02   -0.22519E-02   -0.17196E-02  5632   0.212E+00    0.325E-01
DAV:   3    -0.894818126847E+02   -0.16821E-02   -0.27820E-03  5584   0.510E-01    0.149E-01
DAV:   4    -0.894821890884E+02   -0.37640E-03   -0.66534E-04  5728   0.354E-01    0.356E-02
DAV:   5    -0.894821682248E+02    0.20864E-04   -0.11400E-04  5376   0.176E-01    0.857E-03
DAV:   6    -0.894821714142E+02   -0.31894E-05   -0.12677E-05  3952   0.318E-02
   1 F= -.89482171E+02 E0= -.89469301E+02  d E =-.257399E-01

Ti2H5, as DFT relaxed it:
R-3m; a 3.111, b 3.111, c 32.219, α 90.0, β 90.0, γ 120.0
Ti 6c 0.000 0.000 0.793
Ti 6c 0.667 0.333 0.955
H 6c 0.000 0.000 0.962
H 6c 0.000 0.000 0.853
H 6c 0.000 0.000 0.737
H 6c 0.000 0.000 0.682
H 6c 0.667 0.333 0.894
Ti has 8 or 11 H at 1.81–2.02 Å.

The relaxation of Ti2H5 on the coarser k-mesh, printed by the script:
step  energy/eV  volume/Å³  force/(eV/Å)  pressure/GPa  cycles
   1  -99.86821     91.347        0.3064        -1.731      11
   2  -99.91249     91.043        0.2219         -1.52       9
   3  -99.92366     89.746         0.037         0.482      11
   4  -99.92447      90.04        0.0073         0.018      11

VASP's OSZICAR for Ti2H5, on the final 12×12×3 k-mesh:
       N       E                     dE             d eps       ncg     rms          rms(c)
DAV:   1    -0.102248131816E+03   -0.10225E+03   -0.15766E+01 17528   0.224E+01    0.906E+00
DAV:   2    -0.112997111941E+03   -0.10749E+02   -0.53076E+01 19920   0.619E+01    0.239E+01
DAV:   3    -0.993963355021E+02    0.13601E+02   -0.14206E+01 17840   0.441E+01    0.242E+00
DAV:   4    -0.999681134988E+02   -0.57178E+00   -0.14001E+00 17392   0.950E+00    0.132E+00
DAV:   5    -0.999421410864E+02    0.25972E-01   -0.12498E-01 17904   0.407E+00    0.601E-01
DAV:   6    -0.999371077659E+02    0.50333E-02   -0.40631E-02 18144   0.225E+00    0.201E-01
DAV:   7    -0.999379658208E+02   -0.85805E-03   -0.41009E-03 17664   0.948E-01    0.141E-01
DAV:   8    -0.999381175184E+02   -0.15170E-03   -0.25744E-03 18456   0.350E-01    0.988E-02
DAV:   9    -0.999379951459E+02    0.12237E-03   -0.13824E-03 17312   0.262E-01    0.593E-02
DAV:  10    -0.999379424613E+02    0.52685E-04   -0.40050E-04 18144   0.173E-01    0.754E-03
DAV:  11    -0.999379500930E+02   -0.76317E-05   -0.20857E-05 12920   0.578E-02    0.471E-03
DAV:  12    -0.999379502199E+02   -0.12688E-06   -0.12817E-06  8440   0.250E-02
   1 F= -.99937950E+02 E0= -.99924556E+02  d E =-.267876E-01

Si3H, as DFT relaxed it:
P-3m1; a 3.840, b 3.840, c 11.252, α 90.0, β 90.0, γ 120.0
Si 2d 0.333 0.667 0.535
Si 2d 0.333 0.667 0.745
Si 2d 0.667 0.333 0.813
H 2d 0.667 0.333 0.946
Si has 1 to 4 H at 1.49–5.12 Å. The count for Si includes H too distant to be bonded.

The relaxation of Si3H on the coarser k-mesh, printed by the script:
step  energy/eV  volume/Å³  force/(eV/Å)  pressure/GPa  cycles
   1  -58.63132    149.867        0.0907        -0.468       8
   2  -58.64175    146.879        0.1049        -0.043       8
   3  -58.64861     142.81        0.0575         0.246       9
   4  -58.64929    143.657        0.0036         0.003      10

VASP's OSZICAR for Si3H, on the final 7×7×2 k-mesh:
       N       E                     dE             d eps       ncg     rms          rms(c)
DAV:   1    -0.587359186593E+02   -0.58736E+02   -0.10257E+00   952   0.552E+00    0.420E+00
DAV:   2    -0.587367676871E+02   -0.84903E-03   -0.19745E-02  1132   0.695E-01    0.281E+00
DAV:   3    -0.587360336809E+02    0.73401E-03   -0.49354E-03  1044   0.353E-01    0.526E-01
DAV:   4    -0.587360207775E+02    0.12903E-04   -0.11586E-03  1004   0.164E-01    0.593E-02
DAV:   5    -0.587360081411E+02    0.12636E-04   -0.80942E-05  1140   0.384E-02    0.449E-02
DAV:   6    -0.587359996804E+02    0.84606E-05   -0.10188E-05  1128   0.192E-02    0.156E-02
DAV:   7    -0.587359992142E+02    0.46620E-06   -0.96316E-06  1032   0.144E-02
   1 F= -.58735999E+02 E0= -.58735999E+02  d E =-.850353E-12

SiH2, as DFT relaxed it:
P21/m; a 4.629, b 13.026, c 6.678, α 90.0, β 97.9, γ 90.0
Si 2e 0.564 0.750 0.426
Si 4f 0.316 0.604 0.286
Si 4f 0.042 0.660 0.983
H 4f 0.115 0.565 0.423
H 2e 0.605 0.750 0.651
H 4f 0.736 0.623 0.974
H 4f 0.525 0.520 0.254
H 4f 0.156 0.619 0.801
H 2e 0.862 0.750 0.364
Si has 2 H at 1.49 Å.

The relaxation of SiH2 on the coarser k-mesh, printed by the script:
step   energy/eV  volume/Å³  force/(eV/Å)  pressure/GPa  cycles
   1  -153.32598    537.759        0.0746        -0.589       9
   2  -153.37105    527.074        0.0768        -0.563       8
   3  -153.44771    509.363        0.0815        -0.529       8
   4  -153.52105    492.497        0.0945        -0.472       8
   5  -153.59091    476.239        0.1078        -0.394       8
   6  -153.65434    460.685         0.119        -0.301       8
   7  -153.71133    445.908        0.1258        -0.195       8
   8  -153.75741     431.89        0.1246        -0.088       8
   9   -153.7928    418.776        0.1133         0.012       8
  10  -153.81433    406.628        0.0838         0.079       8
  11  -153.82006    397.648          0.03         0.051       8
  12  -153.82143    398.801        0.0131         -0.02      11

VASP's OSZICAR for SiH2, on the final 5×4×2 k-mesh:
       N       E                     dE             d eps       ncg     rms          rms(c)
DAV:   1    -0.153850495217E+03   -0.15385E+03   -0.22285E+00  3060   0.530E+00    0.566E+00
DAV:   2    -0.153845699288E+03    0.47959E-02   -0.75811E-02  3704   0.828E-01    0.389E+00
DAV:   3    -0.153844487357E+03    0.12119E-02   -0.36726E-02  3228   0.561E-01    0.106E+00
DAV:   4    -0.153842584997E+03    0.19024E-02   -0.74660E-03  3168   0.263E-01    0.110E-01
DAV:   5    -0.153842468066E+03    0.11693E-03   -0.97287E-04  3412   0.817E-02    0.634E-02
DAV:   6    -0.153842457841E+03    0.10225E-04   -0.10403E-04  3508   0.285E-02    0.249E-02
DAV:   7    -0.153842465042E+03   -0.72007E-05   -0.77410E-06  2480   0.101E-02
   1 F= -.15384247E+03 E0= -.15384247E+03  d E =-.674642E-20

SiH, as DFT relaxed it:
P-3m1; a 3.868, b 3.868, c 4.961, α 90.0, β 90.0, γ 120.0
Si 2d 0.667 0.333 0.928
H 2d 0.667 0.333 0.628
Si has 1 H at 1.49 Å.

The relaxation of SiH on the coarser k-mesh, printed by the script:
step  energy/eV  volume/Å³  force/(eV/Å)  pressure/GPa  cycles
   1   -23.9781     74.173        0.0227        -0.302       8
   2   -23.9834     72.694        0.0399        -0.091       7
   3   -23.9938     69.702         0.106          0.31       9
   4  -24.00121     66.849        0.1843         0.735       8
   5  -24.00559     64.158        0.1951         0.945       9
   6  -24.00847     64.453        0.0516         0.283      11
   7  -24.00912     64.277        0.0122         0.002       7

VASP's OSZICAR for SiH, on the final 7×7×5 k-mesh:
       N       E                     dE             d eps       ncg     rms          rms(c)
DAV:   1    -0.240364934244E+02   -0.24036E+02   -0.36891E-01  2272   0.184E+00    0.249E+00
DAV:   2    -0.240363829133E+02    0.11051E-03   -0.62065E-03  2832   0.238E-01    0.171E+00
DAV:   3    -0.240361163941E+02    0.26652E-03   -0.28616E-03  2512   0.117E-01    0.465E-01
DAV:   4    -0.240360934991E+02    0.22895E-04   -0.38600E-04  2592   0.505E-02    0.268E-02
DAV:   5    -0.240360967872E+02   -0.32881E-05   -0.30194E-05  2704   0.127E-02    0.206E-02
DAV:   6    -0.240360945895E+02    0.21977E-05   -0.27362E-06  2512   0.552E-03    0.634E-03
DAV:   7    -0.240360955509E+02   -0.96139E-06   -0.11269E-07  1888   0.110E-03
   1 F= -.24036096E+02 E0= -.24036096E+02  d E =-.190992E-28

Ti6Si5, as DFT relaxed it:
Ibam; a 7.801, b 16.555, c 5.059, α 90.0, β 90.0, γ 90.0
Ti 8j 0.883 0.141 0.500
Ti 8j 0.755 0.436 0.500
Ti 8g 0.000 0.310 0.750
Si 8j 0.702 0.287 0.500
Si 8j 0.589 0.064 0.500
Si 4a 0.000 0.000 0.750
Ti has 4 to 17 neighbours at 2.44–3.56 Å; Si has 7 to 10 neighbours at 2.44–2.87 Å.

The relaxation of Ti6Si5 on the coarser k-mesh, printed by the script:
step   energy/eV  volume/Å³  force/(eV/Å)  pressure/GPa  cycles
   1  -283.06342    328.247        0.1847        -0.546      13
   2  -283.09014    326.447        0.0348         0.084      12
   3  -283.09142    326.722        0.0064         0.006      15

VASP's OSZICAR for Ti6Si5, on the final 7×5×4 k-mesh:
       N       E                     dE             d eps       ncg     rms          rms(c)
DAV:   1    -0.283182846072E+03   -0.28318E+03   -0.52761E+00 27616   0.174E+01    0.560E+00
DAV:   2    -0.283328988607E+03   -0.14614E+00   -0.16725E+00 30296   0.118E+01    0.482E+00
DAV:   3    -0.283116581031E+03    0.21241E+00   -0.12632E+00 29904   0.875E+00    0.322E+00
DAV:   4    -0.283139569338E+03   -0.22988E-01   -0.20040E-01 30224   0.324E+00    0.101E+00
DAV:   5    -0.283130154906E+03    0.94144E-02   -0.10069E-01 30776   0.304E+00    0.558E-01
DAV:   6    -0.283124643205E+03    0.55117E-02   -0.24681E-02 30088   0.141E+00    0.149E-01
DAV:   7    -0.283125415681E+03   -0.77248E-03   -0.52553E-03 30544   0.412E-01    0.806E-02
DAV:   8    -0.283125377727E+03    0.37954E-04   -0.95649E-04 29112   0.222E-01    0.422E-02
DAV:   9    -0.283125429143E+03   -0.51415E-04   -0.41305E-04 27120   0.964E-02    0.260E-02
DAV:  10    -0.283125419702E+03    0.94403E-05   -0.13174E-04 24792   0.928E-02    0.860E-03
DAV:  11    -0.283125421601E+03   -0.18987E-05   -0.19992E-05 16032   0.394E-02
   1 F= -.28312542E+03 E0= -.28308164E+03  d E =-.875544E-01

TiH2, as DFT relaxed it:
I4/mmm; a 3.187, b 3.187, c 4.167, α 90.0, β 90.0, γ 90.0
Ti 2a 0.000 0.000 0.000
H 4d 0.500 0.000 0.250
Ti has 8 H at 1.90 Å.

The relaxation of TiH2 on the coarser k-mesh, printed by the script:
step  energy/eV  volume/Å³  force/(eV/Å)  pressure/GPa  cycles
   1  -23.42497      21.57             0        -2.792       7
   2  -23.42082     20.906             0         1.291       8
   3  -23.42722     21.002             0         1.273       8
   4  -23.42872     21.159             0        -0.026       8

VASP's OSZICAR for TiH2, on the final 13×13×15 k-mesh:
       N       E                     dE             d eps       ncg     rms          rms(c)
DAV:   1    -0.234324382574E+02   -0.23432E+02   -0.23326E-01 41348   0.600E+00    0.445E-01
DAV:   2    -0.234315134274E+02    0.92483E-03   -0.40146E-03 43944   0.145E+00    0.192E-01
DAV:   3    -0.234318107634E+02   -0.29734E-03   -0.46030E-04 42288   0.194E-01    0.101E-01
DAV:   4    -0.234320189761E+02   -0.20821E-03   -0.21056E-04 42688   0.139E-01    0.143E-02
DAV:   5    -0.234320236607E+02   -0.46846E-05   -0.79517E-06 43096   0.446E-02    0.567E-03
DAV:   6    -0.234320244708E+02   -0.81005E-06   -0.42416E-07 24936   0.128E-02
   1 F= -.23432024E+02 E0= -.23429687E+02  d E =-.467545E-02

SiH4, as DFT relaxed it:
P21/c; a 7.245, b 4.749, c 7.275, α 90.0, β 103.5, γ 90.0
Si 4e 0.752 0.933 0.145
H 4e 0.798 0.072 0.979
H 4e 0.919 0.558 0.807
H 4e 0.697 0.864 0.597
H 4e 0.591 0.418 0.696
Si has 4 H at 1.48 Å.

The relaxation of SiH4 on the coarser k-mesh, printed by the script:
step  energy/eV  volume/Å³  force/(eV/Å)  pressure/GPa  cycles
   1  -89.41254     274.72        0.0543        -0.269       8
   2  -89.42348    269.263        0.0549        -0.215       8
   3  -89.44388    256.989        0.0443        -0.117       9
   4  -89.45307    244.669        0.0268        -0.003       8
   5  -89.45436    243.341        0.0102        -0.112       7

VASP's OSZICAR for SiH4, on the final 5×4×4 k-mesh:
       N       E                     dE             d eps       ncg     rms          rms(c)
DAV:   1    -0.894601821899E+02   -0.89460E+02   -0.10386E+00  2524   0.459E+00    0.352E+00
DAV:   2    -0.894564347641E+02    0.37474E-02   -0.49996E-02  3128   0.730E-01    0.261E+00
DAV:   3    -0.894573720053E+02   -0.93724E-03   -0.35916E-02  2898   0.581E-01    0.127E+00
DAV:   4    -0.894542963811E+02    0.30756E-02   -0.59899E-03  2730   0.254E-01    0.993E-02
DAV:   5    -0.894543280490E+02   -0.31668E-04   -0.96608E-04  2962   0.930E-02    0.163E-01
DAV:   6    -0.894543017732E+02    0.26276E-04   -0.43847E-05  2892   0.218E-02    0.218E-02
DAV:   7    -0.894543061519E+02   -0.43787E-05   -0.20993E-06  1662   0.584E-03
   1 F= -.89454306E+02 E0= -.89454306E+02  d E =-.215454E-13

SiH8, as DFT relaxed it:
I-4m2; a 5.317, b 5.317, c 7.371, α 90.0, β 90.0, γ 90.0
Si 2a 0.000 0.000 0.000
H 4e 0.000 0.000 0.449
H 4f 0.000 0.500 0.199
H 8i 0.228 0.000 0.116
Si has 4 H at 1.48 Å; H–H contacts of 0.74–0.75 Å.

The relaxation of SiH8 on the coarser k-mesh, printed by the script:
step  energy/eV  volume/Å³  force/(eV/Å)  pressure/GPa  cycles
   1   -35.9894    118.857        0.1074         -0.28       7
   2  -35.99234    116.495        0.1135        -0.247       8
   3  -35.99971    108.397        0.0878         -0.11       9
   4  -36.00018     102.25        0.0242        -0.019       7
   5  -36.00083    104.204         0.006        -0.166       9

VASP's OSZICAR for SiH8, on the final 6×6×6 k-mesh:
       N       E                     dE             d eps       ncg     rms          rms(c)
DAV:   1    -0.360023730153E+02   -0.36002E+02   -0.40327E-01  1920   0.225E+00    0.186E+00
DAV:   2    -0.360011525838E+02    0.12204E-02   -0.93087E-03  2800   0.296E-01    0.134E+00
DAV:   3    -0.360012224309E+02   -0.69847E-04   -0.78384E-03  2224   0.206E-01    0.420E-01
DAV:   4    -0.360008785558E+02    0.34388E-03   -0.13592E-03  2160   0.810E-02    0.690E-02
DAV:   5    -0.360008818909E+02   -0.33351E-05   -0.52394E-05  2464   0.217E-02    0.330E-02
DAV:   6    -0.360008809189E+02    0.97204E-06   -0.20229E-06  2368   0.587E-03
   1 F= -.36000881E+02 E0= -.36000881E+02  d E =-.843580E-16
